# Adsorption by DFT for F1-1: BaMgZnCd2O5

Its self-consistent runs, the preliminary ones and those for corrections included. Energies and band edges depend on the cutoff and k-points, and different programs and functionals share no zero. A gap that is reported also takes in k-points off these meshes
| Program | Functional | Cutoff (eV) | Cell | Å³/atom | k-points | Energy (eV) | Band edges on its mesh (eV) | Pressure (GPa) | Largest force (eV/Å) |
| --- | --- | --- | --- | --- | --- | --- | --- | --- | --- |
| Our DFT code | r2scan+rvv10 | 500 | Ba2Mg2Cd4Zn2O10 | 13.489 | 24 | −61187.29159 | 9.8094 10.9290 | −0.042 | 0.0826 |
| Our DFT code | r2scan+rvv10 | 500 | Ba2Mg2Cd4Zn2O10 | 13.478 | 24 | −61187.29322 | 9.8221 10.9363 | −0.000 | 0.0001 |
| Our DFT code | r2scan+rvv10 | 500 | Ba2Mg2Cd4Zn2O10 | 13.478 | 68 | −61187.29347 | 9.8347 10.9363 | 0.000 | 0.0003 |
| Our DFT code | r2scan+rvv10 | 500 | Cd4O10Ba2Mg2Zn2 | 24.465 | 9 | −61184.87165 | 3.3306 4.2050 | −0.479 | 0.0137 |
| Our DFT code | r2scan+rvv10 | 500 | Cd8O21Ba4Mg4Zn4 | 23.869 | 5 | −122934.84123 | 3.6465 4.0003 | −0.144 | 0.2252 |
| Our DFT code | r2scan+rvv10 (spin) | 500 | Cd8O21Ba4Mg4Zn4 | 23.869 | 5 | −122934.84123 | 3.6463 4.0005 | −0.144 | 0.2252 |
| Our DFT code | r2scan+rvv10 (spin) | 500 | Cd8O21Ba4Mg4Zn4 | 23.869 | 5 | −122934.84123 | 3.6466 4.0002 | −0.144 | 0.2253 |
| Our DFT code | r2scan+rvv10 | 500 | Cd8O21Ba4Mg4Zn4 | 23.869 | 5 | −122934.66379 |  | −0.094 | 0.1920 |
| Our DFT code | r2scan+rvv10 (spin) | 500 | Cd8O21Ba4Mg4Zn4 | 23.869 | 5 | −122934.66379 |  | −0.094 | 0.1920 |
| Our DFT code | r2scan+rvv10 | 500 | Cd8O21Ba4Mg4Zn4 | 23.869 | 4 | −122933.75785 |  | −0.448 | 0.2236 |
| Our DFT code | r2scan+rvv10 (spin) | 500 | Cd8O21Ba4Mg4Zn4 | 23.869 | 4 | −122934.25816 |  | −0.085 | 1.2702 |
| Our DFT code | r2scan+rvv10 | 500 | Cd8O21Ba4Mg4Zn4 | 23.869 | 5 | −122934.84411 | 3.5745 4.0400 | −0.147 | 0.1966 |
| Our DFT code | r2scan+rvv10 | 500 | Cd8O21Ba4Mg4Zn4 | 23.869 | 5 | −122934.67023 | 3.6397 4.1259 | −0.087 | 0.1385 |
| Our DFT code | r2scan+rvv10 (spin) | 500 | Cd8O21Ba4Mg4Zn4 | 23.869 | 5 | −122934.38681 |  | −0.417 | 0.1955 |
| Our DFT code | r2scan+rvv10 | 500 | Cd8O21Ba4Mg4Zn4 | 23.869 | 13 | −122934.86034 | 3.5757 4.0374 | −0.150 | 0.1945 |
| Our DFT code | r2scan+rvv10 | 500 | Cd8O20Ba4Mg4Zn4 | 24.465 | 9 | −122369.73931 | 3.3358 4.2056 | −0.476 | 0.0144 |
| Our DFT code | r2scan+rvv10 (spin) | 500 | O1 | 1950.000 | 1 | −562.78598 | −7.8104 −5.3758 | 0.000 | 0.0000 |
| Our DFT code | r2scan+rvv10 (spin) | 500 | Cd8O21Ba4Mg4Zn4H1 | 23.300 | 5 | −122953.08587 |  | −0.320 | 0.1830 |
| Our DFT code | r2scan+rvv10 (spin) | 500 | Cd8O21Ba4Mg4Zn4H1 | 23.300 | 4 | −122952.16629 |  | −0.282 | 0.2685 |
| Our DFT code | r2scan+rvv10 (spin) | 500 | Cd8O21Ba4Mg4Zn4H1 | 23.300 | 4 | −122952.15506 |  | −0.296 | 0.2826 |
| Our DFT code | r2scan+rvv10 (spin) | 500 | Cd8O21Ba4Mg4Zn4H1 | 23.300 | 5 | −122953.09064 |  | −0.392 | 0.1993 |
| Our DFT code | r2scan+rvv10 (spin) | 500 | Cd8O21Ba4Mg4Zn4H1 | 23.300 | 5 | −122953.09034 |  | −0.393 | 0.2027 |
| Our DFT code | r2scan+rvv10 (spin) | 500 | Cd8O21Ba4Mg4Zn4H1 | 23.300 | 13 | −122953.08938 |  | −0.386 | 0.1892 |
| Our DFT code | r2scan+rvv10 | 500 | O1H2 | 650.000 | 1 | −599.93122 | −7.5152 −0.2824 | −0.000 | 0.0027 |
| Our DFT code | r2scan+rvv10 | 500 | H2 | 975.000 | 1 | −31.80139 | −10.7587 0.1264 | 0.000 | 0.0089 |
